# Searches of neighbouring compositions: Na5SbO

DFT here is VASP in r²SCAN+rVV10. “The potential” is a learned interatomic potential.

Na17Sb3O4, as DFT relaxed it:
Cm; a 27.185, b 6.273, c 5.953, α 90.0, β 102.4, γ 90.0
Na 4b 0.525 0.759 0.218
Na 4b 0.834 0.224 0.837
Na 4b 0.626 0.785 0.110
Na 4b 0.729 0.232 0.036
Na 2a 0.732 0.000 0.655
Na 2a 0.543 0.000 0.647
Na 2a 0.918 0.000 0.300
Na 4b 0.826 0.774 0.337
Na 4b 0.632 0.765 0.607
Na 4b 0.935 0.758 0.727
Sb 2a 0.919 0.500 0.190
Sb 2a 0.731 0.500 0.498
Sb 2a 0.541 0.500 0.761
O 2a 0.587 0.000 0.339
O 2a 0.872 0.000 0.604
O 2a 0.665 0.000 0.889
O 2a 0.793 0.000 0.032
Na has 3 or 4 Sb/O at 2.26–3.56 Å.

The relaxation of Na17Sb3O4 on the coarser k-mesh, printed by the script:
step   energy/eV  volume/Å³  force/(eV/Å)  pressure/GPa  cycles
   1  -177.87217    501.597        0.0365        -0.185      12
   2  -177.87479    491.632         0.039         0.378      11
   3  -177.88147    495.738        0.0158         0.071      13

VASP's OSZICAR for Na17Sb3O4, on the final 4×4×2 k-mesh:
       N       E                     dE             d eps       ncg     rms          rms(c)
DAV:   1    -0.178224954570E+03   -0.17822E+03   -0.43297E+00  6825   0.140E+01    0.141E+00
DAV:   2    -0.178185330312E+03    0.39624E-01   -0.36223E-01  7620   0.542E+00    0.732E-01
DAV:   3    -0.178173724078E+03    0.11606E-01   -0.40395E-02  7665   0.130E+00    0.263E-01
DAV:   4    -0.178171530792E+03    0.21933E-02   -0.59260E-03  7485   0.696E-01    0.827E-02
DAV:   5    -0.178170883151E+03    0.64764E-03   -0.74590E-04  7815   0.211E-01    0.390E-02
DAV:   6    -0.178170417838E+03    0.46531E-03   -0.13397E-04  6450   0.643E-02    0.168E-02
DAV:   7    -0.178170414229E+03    0.36081E-05   -0.18551E-05  4650   0.611E-02
   1 F= -.17817041E+03 E0= -.17817041E+03  d E =-.193550E-13

Na3SbO2, as DFT relaxed it:
P1; a 5.873, b 6.511, c 8.764, α 102.9, β 103.6, γ 90.0
Na 0.896 0.190 0.928
Na 0.752 0.264 0.290
Na 0.904 0.698 0.918
Na 0.361 0.936 0.899
Na 0.534 0.362 0.578
Na 0.082 0.619 0.549
Na 0.304 0.527 0.266
Na 0.087 0.109 0.587
Na 0.748 0.784 0.255
Sb 0.632 0.859 0.597
Sb 0.211 0.029 0.249
Sb 0.409 0.444 0.920
O 0.683 0.059 0.472
O 0.167 0.294 0.397
O 0.159 0.831 0.377
O 0.672 0.596 0.447
O 0.890 0.997 0.114
O 0.957 0.890 0.734
Na has 5 to 8 Sb/O at 2.26–3.59 Å; Sb–O contacts of 1.94–1.98 Å.

The relaxation of Na3SbO2 on the coarser k-mesh, printed by the script:
step   energy/eV  volume/Å³  force/(eV/Å)  pressure/GPa  cycles
   1  -166.22874    323.328         0.571         0.195      12
   2   -166.2365    316.889        0.5983         0.787      13
   3  -166.25589    317.372        0.0654         0.139      12
   4  -166.25682    317.141        0.0273         0.019      12
   5  -166.25698     316.91        0.0094          0.03      12

VASP's OSZICAR for Na3SbO2, on the final 4×4×3 k-mesh:
       N       E                     dE             d eps       ncg     rms          rms(c)
DAV:   1    -0.166774230710E+03   -0.16677E+03   -0.53554E+00  8712   0.353E+01    0.446E+00
DAV:   2    -0.166259608269E+03    0.51462E+00   -0.14498E+00  9192   0.251E+01    0.783E-01
DAV:   3    -0.166273488125E+03   -0.13880E-01   -0.29219E-01  9808   0.452E+00    0.651E-01
DAV:   4    -0.166270972639E+03    0.25155E-02   -0.15889E-02  9624   0.133E+00    0.536E-01
DAV:   5    -0.166268331601E+03    0.26410E-02   -0.68776E-03  8920   0.933E-01    0.106E-01
DAV:   6    -0.166267868678E+03    0.46292E-03   -0.19116E-03  9656   0.616E-01    0.565E-02
DAV:   7    -0.166267613378E+03    0.25530E-03   -0.28094E-04  9160   0.174E-01    0.277E-02
DAV:   8    -0.166267547765E+03    0.65613E-04   -0.57750E-05  6232   0.127E-01    0.132E-02
DAV:   9    -0.166267535484E+03    0.12281E-04   -0.11329E-05  4856   0.616E-02    0.671E-03
DAV:  10    -0.166267546678E+03   -0.11194E-04   -0.60013E-06  3952   0.497E-02    0.158E-03
DAV:  11    -0.166267547124E+03   -0.44660E-06   -0.23669E-06  3744   0.441E-02
   1 F= -.16626755E+03 E0= -.16626755E+03  d E =-.134063E-16

Na5SbO4, as DFT relaxed it:
P-1; a 6.304, b 6.533, c 7.902, α 90.3, β 104.9, γ 102.6
Na 2i 0.237 0.918 0.975
Na 2i 0.216 0.460 0.963
Na 2i 0.963 0.142 0.640
Na 2i 0.909 0.575 0.651
Na 2i 0.465 0.240 0.747
Sb 2i 0.438 0.747 0.686
O 2i 0.465 0.243 0.059
O 2i 0.196 0.900 0.671
O 2i 0.840 0.311 0.828
O 2i 0.756 0.533 0.352
Na has 5 to 7 Sb/O at 2.22–3.53 Å; Sb–O contacts of 1.94–1.98 Å.

The relaxation of Na5SbO4 on the coarser k-mesh, printed by the script:
step   energy/eV  volume/Å³  force/(eV/Å)  pressure/GPa  cycles
   1    -161.649    312.839        0.6223        -0.027      11
   2  -161.66329    306.623        0.6358         0.758      11
   3  -161.68553    306.747        0.0322         0.165      11
   4  -161.68589    307.082        0.0172        -0.134      11
   5  -161.68583    306.285        0.0186         0.134      11

VASP's OSZICAR for Na5SbO4, on the final 4×4×3 k-mesh:
       N       E                     dE             d eps       ncg     rms          rms(c)
DAV:   1    -0.161740802347E+03   -0.16174E+03   -0.33518E+00  8544   0.200E+01    0.166E+00
DAV:   2    -0.161691785475E+03    0.49017E-01   -0.30490E-01  9496   0.814E+00    0.774E-01
DAV:   3    -0.161688895934E+03    0.28895E-02   -0.36252E-02  9896   0.223E+00    0.546E-01
DAV:   4    -0.161687407285E+03    0.14886E-02   -0.38672E-03  9744   0.642E-01    0.329E-01
DAV:   5    -0.161686223359E+03    0.11839E-02   -0.12437E-03  9784   0.421E-01    0.925E-02
DAV:   6    -0.161686052530E+03    0.17083E-03   -0.21669E-04  8992   0.132E-01    0.581E-02
DAV:   7    -0.161685919784E+03    0.13275E-03   -0.13634E-05  5472   0.619E-02    0.202E-02
DAV:   8    -0.161685885611E+03    0.34173E-04   -0.14689E-05  5184   0.554E-02    0.361E-03
DAV:   9    -0.161685888302E+03   -0.26914E-05   -0.32533E-06  3656   0.330E-02
   1 F= -.16168589E+03 E0= -.16168589E+03  d E =-.570813E-14

Na3Sb, as DFT relaxed it:
P63/mmc; a 5.300, b 5.300, c 9.411, α 90.0, β 90.0, γ 120.0
Na 4f 0.333 0.667 0.917
Na 2b 0.000 0.000 0.250
Sb 2c 0.667 0.333 0.750
Na has 3 or 4 Sb at 3.06–3.44 Å.

The relaxation of Na3Sb on the coarser k-mesh, printed by the script:
step  energy/eV  volume/Å³  force/(eV/Å)  pressure/GPa  cycles
   1  -74.84408    232.298        0.0212        -0.255      13
   2  -74.84691    227.683         0.018         0.173      12
   3  -74.84772     228.96         0.002         0.062      13

VASP's OSZICAR for Na3Sb, on the final 5×5×3 k-mesh:
       N       E                     dE             d eps       ncg     rms          rms(c)
DAV:   1    -0.748876340469E+02   -0.74888E+02   -0.18451E+00  1664   0.135E+01    0.788E-01
DAV:   2    -0.748764962369E+02    0.11138E-01   -0.12118E-01  1832   0.487E+00    0.392E-01
DAV:   3    -0.748730386536E+02    0.34576E-02   -0.28401E-02  1712   0.170E+00    0.119E-01
DAV:   4    -0.748727875575E+02    0.25110E-03   -0.15930E-03  1776   0.870E-01    0.757E-02
DAV:   5    -0.748721633947E+02    0.62416E-03   -0.80297E-04  1824   0.455E-01    0.225E-02
DAV:   6    -0.748721636948E+02   -0.30005E-06   -0.74564E-05  1808   0.169E-01    0.902E-03
DAV:   7    -0.748721258168E+02    0.37878E-04   -0.27801E-06   976   0.273E-02    0.325E-03
DAV:   8    -0.748721525460E+02   -0.26729E-04   -0.57455E-07   640   0.303E-02    0.118E-03
DAV:   9    -0.748721455124E+02    0.70336E-05   -0.30437E-07   640   0.126E-02    0.364E-04
DAV:  10    -0.748721473237E+02   -0.18113E-05   -0.17224E-07   640   0.163E-02
   1 F= -.74872147E+02 E0= -.74872147E+02  d E =-.472904E-20

Na3SbO3, as DFT relaxed it:
I-43m; a 9.396, b 9.396, c 9.396, α 90.0, β 90.0, γ 90.0
Na 24g 0.603 0.121 0.879
Sb 8c 0.356 0.356 0.356
O 24g 0.130 0.130 0.648
Na has 8 Sb/O at 2.36–3.45 Å; Sb–O contacts of 1.96 Å.

The relaxation of Na3SbO3 on the coarser k-mesh, printed by the script:
step   energy/eV  volume/Å³  force/(eV/Å)  pressure/GPa  cycles
   1  -258.58925    423.241        0.0432        -0.962       9
   2  -258.61391    414.832        0.0426        -0.028       9
   3  -258.61668    414.816        0.0025         0.033      12

VASP's OSZICAR for Na3SbO3, on the final 4×4×4 k-mesh:
       N       E                     dE             d eps       ncg     rms          rms(c)
DAV:   1    -0.258648176462E+03   -0.25865E+03   -0.40056E+00  3750   0.179E+01    0.169E+00
DAV:   2    -0.258623988253E+03    0.24188E-01   -0.46015E-01  4395   0.627E+00    0.781E-01
DAV:   3    -0.258625301382E+03   -0.13131E-02   -0.51111E-02  4515   0.181E+00    0.555E-01
DAV:   4    -0.258624688420E+03    0.61296E-03   -0.57146E-03  4665   0.675E-01    0.261E-01
DAV:   5    -0.258623870028E+03    0.81839E-03   -0.12403E-03  4665   0.489E-01    0.119E-01
DAV:   6    -0.258623414225E+03    0.45580E-03   -0.25069E-04  3990   0.185E-01    0.352E-02
DAV:   7    -0.258623321162E+03    0.93062E-04   -0.58158E-05  3015   0.479E-02    0.647E-03
DAV:   8    -0.258623322421E+03   -0.12582E-05   -0.37420E-06  1785   0.331E-02
   1 F= -.25862332E+03 E0= -.25862332E+03  d E =-.321821E-18

The lowest states of the two searches for Na3SbO, in the potential:
group  atoms  Å³/atom  meV/atom
P1        15    21.60       0.0
P1        15    21.42       1.1
Cm        15    21.73       2.7
P1        15    21.93      12.3
P1        30    22.31      15.2
P1        30    21.94      16.0
P1        20    22.10      29.4
P1        20    22.27      32.9
P1        20    22.58      33.5
P1        20    22.16      34.9
P1        60    22.16      36.5
P1        20    22.15      36.6

The lowest of them:
P1; a 5.775, b 6.535, c 9.561, α 70.6, β 73.0, γ 89.3
Na 0.397 0.959 0.501
Na 0.878 0.760 0.406
Na 0.800 0.833 0.764
Na 0.855 0.225 0.109
Na 0.228 0.576 0.137
Na 0.389 0.464 0.493
Na 0.797 0.329 0.765
Na 0.318 0.068 0.167
Na 0.299 0.029 0.875
Sb 0.278 0.552 0.813
Sb 0.729 0.757 0.122
Sb 0.935 0.230 0.443
O 0.526 0.813 0.306
O 0.653 0.011 0.971
O 0.028 0.883 0.127
Na has 4 to 6 Sb/O at 2.27–3.58 Å; Sb–O contacts of 1.94–1.95 Å.

The lowest states of the two searches for Na3SbO2, in the potential:
group  atoms  Å³/atom  meV/atom
P1        18    17.96       0.0
P1        18    18.43      19.8
P1        18    18.66      23.7
P1        18    18.76      24.3
P1        18    18.89      30.4
P1        18    17.63      39.3
P1        24    17.97      53.2
P1        24    17.97      54.8
P1        24    18.24      55.0
P1        24    18.05      61.1
P1        24    18.08      64.2
P1        24    18.10      65.4

The lowest of them:
P1; a 5.938, b 6.496, c 8.820, α 103.3, β 102.1, γ 90.2
Na 0.889 0.189 0.931
Na 0.761 0.261 0.295
Na 0.898 0.698 0.918
Na 0.340 0.934 0.890
Na 0.528 0.362 0.577
Na 0.078 0.620 0.543
Na 0.313 0.527 0.266
Na 0.083 0.112 0.587
Na 0.755 0.786 0.256
Sb 0.633 0.859 0.597
Sb 0.217 0.029 0.252
Sb 0.407 0.444 0.919
O 0.687 0.059 0.475
O 0.171 0.294 0.399
O 0.161 0.832 0.376
O 0.674 0.596 0.446
O 0.908 0.998 0.118
O 0.946 0.888 0.731
Na has 5 to 8 Sb/O at 2.26–3.66 Å; Sb–O contacts of 1.93–1.97 Å.

The lowest of them:
P1; a 5.935, b 8.381, c 9.635, α 71.2, β 87.3, γ 89.8
Na 0.057 0.997 0.698
Na 0.649 0.932 0.994
Na 0.566 0.987 0.677
Na 0.549 0.245 0.430
Na 0.355 0.704 0.601
Na 0.357 0.376 0.074
Na 0.044 0.249 0.805
Na 0.196 0.984 0.088
Na 0.070 0.239 0.423
Na 0.825 0.573 0.138
Na 0.546 0.923 0.361
Na 0.823 0.524 0.491
Na 0.254 0.743 0.929
Na 0.025 0.900 0.409
Na 0.544 0.269 0.788
Sb 0.826 0.203 0.133
Sb 0.788 0.606 0.785
Sb 0.315 0.614 0.293
O 0.809 0.235 0.617
O 0.299 0.004 0.507
O 0.466 0.558 0.832
O 0.753 0.762 0.587
O 0.327 0.032 0.859
O 0.852 0.764 0.887
Na has 3 to 5 Sb/O at 2.21–3.73 Å; Sb–O contacts of 1.94–1.96 Å.

The lowest states of the two searches for Na5SbO4, in the potential:
group  atoms  Å³/atom  meV/atom
P-1       20    15.64       0.0
C2/c      20    15.05       2.9
Pm        20    15.93      12.0
P21/m     20    16.29      12.3
P1        20    15.69      13.0
P1        20    15.69      13.0
Cm        20    15.60      14.6
P-1       20    16.33      15.7
P-1       20    16.33      15.7
P-1       20    15.80      15.7
P1        60    15.60      16.1
P1        60    15.59      16.1

The lowest of them:
P-1; a 6.357, b 6.565, c 7.964, α 90.3, β 105.0, γ 102.4
Na 2i 0.241 0.917 0.978
Na 2i 0.213 0.458 0.965
Na 2i 0.963 0.142 0.640
Na 2i 0.909 0.573 0.650
Na 2i 0.466 0.242 0.746
Sb 2i 0.434 0.747 0.688
O 2i 0.465 0.242 0.061
O 2i 0.196 0.899 0.672
O 2i 0.839 0.310 0.827
O 2i 0.756 0.531 0.352
Na has 5 to 7 Sb/O at 2.23–3.56 Å; Sb–O contacts of 1.93–1.96 Å.

The lowest states of the two searches for Na17Sb3O4, in the potential:
group  atoms  Å³/atom  meV/atom
Cm        24    20.90       0.0
Cm        24    20.90       0.0
Imm2      24    20.91       0.8
Cm        24    20.91       0.8
Imm2      24    20.86       2.6
Pm        24    20.93       3.4
Pm        24    20.94       3.4
Cm        24    21.16      17.5
P1        48    21.31      18.1
P1        48    21.14      18.2
P1        48    20.43      20.3
P1        24    20.97      20.9

The lowest of them:
Cm; a 27.394, b 6.290, c 5.954, α 90.0, β 102.1, γ 90.0
Na 4b 0.525 0.759 0.214
Na 4b 0.834 0.223 0.837
Na 4b 0.626 0.786 0.108
Na 4b 0.729 0.230 0.041
Na 2a 0.732 0.000 0.659
Na 2a 0.542 0.000 0.642
Na 2a 0.919 0.000 0.302
Na 4b 0.827 0.775 0.336
Na 4b 0.632 0.767 0.608
Na 4b 0.934 0.759 0.729
Sb 2a 0.919 0.500 0.188
Sb 2a 0.731 0.500 0.498
Sb 2a 0.540 0.500 0.761
O 2a 0.587 0.000 0.339
O 2a 0.872 0.000 0.604
O 2a 0.666 0.000 0.890
O 2a 0.793 0.000 0.032
Na has 3 or 4 Sb/O at 2.26–3.59 Å.

The lowest states of the two searches for Na18Sb4O3, in the potential:
group  atoms  Å³/atom  meV/atom
P1        50    23.33       0.0
P1        50    23.58       0.4
P-1       50    23.36       0.8
P1        50    23.59       1.0
P1        50    23.27       1.2
P1        25    23.63       2.0
Cm        25    22.61       2.0
P1        50    22.86       5.5
P1        50    24.27       9.3
P1        25    24.38      11.3
P1        25    22.84      12.5
Pm        25    22.58      12.9

The lowest of them:
P1; a 8.568, b 10.329, c 13.899, α 88.0, β 72.4, γ 84.3
Na 0.879 0.288 0.826
Na 0.409 0.858 0.304
Na 0.418 0.862 0.619
Na 0.503 0.026 0.450
Na 0.654 0.817 0.750
Na 0.351 0.333 0.470
Na 0.141 0.738 0.576
Na 0.496 0.166 0.046
Na 0.120 0.937 0.824
Na 0.954 0.354 0.592
Na 0.923 0.632 0.487
Na 0.895 0.878 0.301
Na 0.162 0.004 0.487
Na 0.621 0.737 0.417
Na 0.929 0.156 0.354
Na 0.178 0.990 0.176
Na 0.863 0.082 0.708
Na 0.346 0.617 0.406
Na 0.839 0.583 0.236
Na 0.598 0.474 0.666
Na 0.431 0.421 0.125
Na 0.608 0.700 0.125
Na 0.706 0.279 0.241
Na 0.408 0.786 0.975
Na 0.905 0.133 0.035
Na 0.554 0.432 0.886
Na 0.114 0.436 0.357
Na 0.931 0.808 0.096
Na 0.679 0.999 0.194
Na 0.231 0.477 0.651
Na 0.189 0.528 0.016
Na 0.499 0.177 0.833
Na 0.930 0.660 0.882
Na 0.196 0.346 0.878
Na 0.114 0.270 0.125
Na 0.623 0.204 0.604
Sb 0.340 0.173 0.284
Sb 0.712 0.426 0.434
Sb 0.807 0.922 0.534
Sb 0.234 0.170 0.685
Sb 0.318 0.664 0.798
Sb 0.734 0.937 0.935
Sb 0.824 0.435 0.028
Sb 0.216 0.686 0.196
O 0.922 0.086 0.193
O 0.702 0.790 0.243
O 0.361 0.832 0.473
O 0.142 0.514 0.514
O 0.708 0.295 0.733
O 0.346 0.322 0.989
Na has 3 or 4 Sb/O at 2.23–3.65 Å.
